# A search for the whole electrode reaction for S11: Lu3B8Sb5O24

Its self-consistent runs, the preliminary ones and those for corrections included. Energies and band edges depend on the cutoff and k-points, and different programs and functionals share no zero
| Program | Functional | Cutoff (eV) | Cell | Å³/atom | k-points | Energy (eV) | Pressure (GPa) | Largest force (eV/Å) |
| --- | --- | --- | --- | --- | --- | --- | --- | --- |
| VASP | r2scan+rvv10 (spin) | 500 | Sb8O12 | 16.799 | 8 | −300.57746 |  | 0.0768 |
| VASP | r2scan+rvv10 | 600 | Sb8O12 | 16.336 | 6 | −300.61835 | 0.066 | 0.0153 |
| VASP | r2scan+rvv10 | 600 | Sb8O12 | 16.336 | 18 | −300.62714 | 0.058 | 0.0168 |
| VASP | r2scan+rvv10 (spin) | 500 | Lu12B20O48 | 9.002 | 4 | −1126.08541 |  | 0.2871 |
| VASP | r2scan+rvv10 | 600 | Lu12B20O48 | 9.015 | 3 | −1126.11354 | 0.077 | 0.0192 |
| VASP | r2scan+rvv10 | 600 | Lu12B20O48 | 9.015 | 14 | −1126.11597 | 0.380 | 0.0177 |
| VASP | r2scan+rvv10 (spin) | 500 | B3Sb1O6 | 11.191 | 17 | −104.93920 |  | 0.0986 |
| VASP | r2scan+rvv10 | 600 | B3Sb1O6 | 10.706 | 12 | −104.98718 | −0.053 | 0.0099 |
| VASP | r2scan+rvv10 | 600 | B3Sb1O6 | 10.706 | 57 | −104.98760 | −0.067 | 0.0105 |
| VASP | r2scan+rvv10 (spin) | 500 | Sb8O12 | 18.829 | 3 | −300.31503 |  | 0.0117 |
| VASP | r2scan+rvv10 | 600 | Sb8O12 | 17.200 | 3 | −300.48100 | −0.006 | 0.0084 |
| VASP | r2scan+rvv10 | 600 | Sb8O12 | 17.200 | 8 | −300.53118 | −0.085 | 0.0261 |
| VASP | r2scan+rvv10 (spin) | 500 | Li8B7 | 10.120 | 10 | −87.21470 |  | 0.0824 |
| VASP | r2scan+rvv10 | 600 | Li8B7 | 10.092 | 14 | −87.23189 | 0.002 | 0.0067 |
| VASP | r2scan+rvv10 | 600 | Li8B7 | 10.092 | 42 | −87.24188 | −0.116 | 0.0066 |
| VASP | r2scan+rvv10 (spin) | 500 | Lu1B2 | 11.024 | 21 | −54.30124 |  | 0.0000 |
| VASP | r2scan+rvv10 (spin) | 600 | Lu1B2 | 11.129 | 32 | −54.32258 | 0.010 | 0.0000 |
| VASP | r2scan+rvv10 (spin) | 600 | Lu1B2 | 11.134 | 32 | −54.32259 | −0.084 | 0.0000 |
| VASP | r2scan+rvv10 (spin) | 500 | Lu1B2 | 11.129 | 70 | −54.30851 |  | 0.0000 |
| VASP | r2scan+rvv10 | 500 | Lu1B2 | 11.129 | 70 | −54.30851 |  | 0.0000 |
| VASP | r2scan+rvv10 | 600 | Lu1B2 | 11.129 | 264 | −54.30951 | −0.001 | 0.0000 |
| VASP | r2scan+rvv10 (spin) | 500 | Li2O1 | 7.961 | 16 | −19.90133 |  | 0.0000 |
| VASP | r2scan+rvv10 | 600 | Li2O1 | 7.968 | 10 | −19.90801 | 0.002 | 0.0000 |
| VASP | r2scan+rvv10 | 600 | Li2O1 | 7.968 | 35 | −19.90823 | 0.003 | 0.0000 |
| VASP | r2scan+rvv10 (spin) | 500 | Li6Sb2 | 19.622 | 8 | −80.78822 |  | 0.0083 |
| VASP | r2scan+rvv10 | 600 | Li6Sb2 | 19.626 | 8 | −80.82006 | −0.002 | 0.0026 |
| VASP | r2scan+rvv10 | 600 | Li6Sb2 | 19.626 | 24 | −80.86801 | −0.195 | 0.0036 |
| VASP | r2scan+rvv10 (spin) | 500 | Li6B5 | 9.898 | 10 | −63.35334 |  | 0.0506 |
| VASP | r2scan+rvv10 | 600 | Li6B5 | 9.881 | 14 | −63.43737 | 0.001 | 0.0185 |
| VASP | r2scan+rvv10 | 600 | Li6B5 | 9.881 | 42 | −63.39123 | −0.014 | 0.0178 |
| VASP | r2scan+rvv10 (spin) | 500 | Li16O8 | 7.962 | 12 | −159.20865 |  | 0.0279 |
| VASP | r2scan+rvv10 | 600 | Li16O8 | 7.965 | 8 | −159.26018 | −0.021 | 0.0316 |
| VASP | r2scan+rvv10 | 600 | Li16O8 | 7.965 | 27 | −159.26097 | −0.023 | 0.0314 |
